# The study of a defect for F1-1: BaCaPb4Br2O5

Its self-consistent runs, the preliminary ones and those for corrections included. Energies and band edges depend on the cutoff and k-points, and different programs and functionals share no zero. A gap that is reported also takes in k-points off these meshes
| Program | Functional | Cutoff (eV) | Cell | Å³/atom | k-points | Energy (eV) | Band edges on its mesh (eV) | Pressure (GPa) | Largest force (eV/Å) |
| --- | --- | --- | --- | --- | --- | --- | --- | --- | --- |
| Our DFT code | r2scan+rvv10 | 500 | Ba4Ca4Pb16O20Br8 | 23.042 | 6 | −255554.75011 | 6.2523 9.1612 | −0.263 | 0.0553 |
| Our DFT code | r2scan+rvv10 | 500 | Ba4Ca4Pb16O20Br8 | 22.805 | 6 | −255554.76416 | 6.3856 9.2982 | −0.001 | 0.0009 |
| Our DFT code | r2scan+rvv10 | 500 | Ba4Ca4Pb16O20Br8 | 22.805 | 15 | −255554.76477 | 6.3758 9.3050 | −0.001 | 0.0009 |
| Our DFT code | r2scan (the frozen core as stored) | 500 | Ba4Ca4Pb16O20Br8 | 22.805 | 6 | −255635.43848 | 6.4085 9.3590 | 1.013 | 0.0235 |
| Our DFT code | r2scan (the frozen core as stored) | 500 | Ba4Ca4Pb16O20Br8 | 22.805 | 15 | −255635.43905 | 6.3985 9.3649 | 1.013 | 0.0235 |
| Our DFT code | r2scan (the frozen core as stored) | 500 | Ba4Ca4Pb16O20Br8 | 22.805 | 15 | −255635.43905 | 6.3985 9.3649 |  |  |
| Our DFT code | hse06 (the frozen core as stored) | 500 | Ba4Ca4Pb16O20Br8 | 22.805 | 3 | −255307.74500 | 6.0625 9.6134 |  |  |
| Our DFT code | r2scan (the frozen core as stored) | 500 | Ba4Ca4Pb16O20Br8 | 22.805 | 9 | −255635.43881 | 6.3986 9.3649 | 1.013 | 0.0235 |
| VASP | r2scan | 420 | Ba4Ca4Pb16O20Br8 | 22.805 | 9 | −1354.70613 |  | 0.613 | 0.1057 |
| VASP | r2scan+rvv10 | 420 | Ba4Ca4Pb16O20Br8 | 22.805 | 9 | −1341.17231 |  | −0.266 | 0.1258 |
| Our DFT code | r2scan | 500 | Ba4Ca4Pb16O20Br8 | 22.805 | 6 | −255635.53277 | 6.4083 9.3583 | 1.006 | 0.0276 |
| Our DFT code | r2scan | 500 | Ba4Ca4Pb16O20Br8 | 22.805 | 15 | −255635.53335 | 6.3984 9.3642 | 1.006 | 0.0276 |
| Our DFT code | r2scan | 500 | Ba4Ca4Pb16O20Br8 | 22.805 | 6 | −255635.53277 | 6.4083 9.3583 |  |  |
| Our DFT code | r2scan | 500 | Ba4Ca4Pb16O20Br8 | 22.805 | 8 | −255635.53304 | 6.3946 9.3661 |  |  |
| VASP | r2scan+rvv10 | 420 | Ba1 | 65.100 | 47 | −26.19049 |  | −0.203 | 0.0000 |
| VASP | r2scan+rvv10 | 420 | Bi2 | 36.734 | 85 | −116.42882 |  | −0.655 | 0.0733 |
| VASP | r2scan+rvv10 | 420 | Br4 | 33.118 | 34 | −52.22449 |  | −0.710 | 0.0383 |
| VASP | r2scan+rvv10 | 420 | Ca1 | 43.109 | 56 | −6.74479 |  | −0.135 | 0.0000 |
| VASP | r2scan+rvv10 | 420 | Pb1 | 31.126 | 72 | −55.89972 |  | −0.529 | 0.0000 |
| Our DFT code | r2scan+rvv10 (spin) | 500 | Ca1O1 | 13.799 | 20 | −2393.13262 | 7.3954 11.6571 | −1.258 | 0.0000 |
| Our DFT code | r2scan+rvv10 | 500 | Ca1O1 | 13.651 | 16 | −2393.13370 | 7.5152 11.6772 | 0.009 | 0.0000 |
| Our DFT code | r2scan+rvv10 | 500 | Ca1O1 | 13.651 | 56 | −2393.13381 | 7.5150 11.7168 | 0.007 | 0.0000 |
| Our DFT code | r2scan+rvv10 (spin) | 500 | Pb2O2 | 21.230 | 18 | −24971.52284 | 7.4174 9.2391 | −1.245 | 0.0577 |
| Our DFT code | r2scan+rvv10 | 500 | Pb2O2 | 19.870 | 15 | −24971.54483 | 8.2879 9.7909 | −0.002 | 0.0053 |
| Our DFT code | r2scan+rvv10 | 500 | Pb2O2 | 19.870 | 60 | −24971.54659 | 8.2866 9.9353 | −0.011 | 0.0100 |
| Our DFT code | r2scan+rvv10 (spin) | 500 | Ba8Br12O2 | 33.883 | 6 | −82385.90514 | 3.7278 8.6410 | −0.743 | 0.0325 |
| Our DFT code | r2scan+rvv10 | 500 | Ba8Br12O2 | 32.979 | 4 | −82385.95382 | 4.0102 8.9917 | 0.014 | 0.0308 |
| Our DFT code | r2scan+rvv10 | 500 | Ba8Br12O2 | 32.979 | 12 | −82385.95438 | 4.0116 8.9917 | 0.014 | 0.0309 |
| Our DFT code | r2scan+rvv10 (spin) | 500 | Pb26Br12O20 | 25.391 | 6 | −354740.98282 | 5.5466 7.9452 | −1.439 | 0.0668 |
| Our DFT code | r2scan+rvv10 | 500 | Pb26Br12O20 | 23.875 | 4 | −354741.39863 | 6.3595 8.6895 | −0.042 | 0.0420 |
| Our DFT code | r2scan+rvv10 | 500 | Pb26Br12O20 | 23.875 | 13 | −354741.39950 | 6.3532 8.6895 | −0.043 | 0.0418 |
| Our DFT code | r2scan+rvv10 (spin) | 500 | Ba2Bi2Br2O4 | 23.448 | 16 | −44607.32802 | 6.2941 9.8778 | −1.256 | 0.1265 |
| Our DFT code | r2scan+rvv10 | 500 | Ba2Bi2Br2O4 | 22.711 | 12 | −44607.36007 | 6.6550 10.2984 | 0.003 | 0.0357 |
| Our DFT code | r2scan+rvv10 | 500 | Ba2Bi2Br2O4 | 22.711 | 42 | −44607.36017 | 6.6764 10.2984 | 0.003 | 0.0355 |

Its other runs
| Program | Run | Functional | Cutoff or basis | Atoms | k-mesh | Charge | Energy (eV) | Levels round the gap (eV) |
| --- | --- | --- | --- | --- | --- | --- | --- | --- |
| VASP | supercell | pbesol | 300 eV | 104 | one point |  | −572.26263 | 2.025 2.033 4.626 4.629 |
| VASP | supercell | pbesol | 300 eV | 104 | one point | +1 | −575.79076 | 2.054 2.085 4.574 4.642 |
| VASP | supercell | pbesol | 300 eV | 104 | one point | +1 | −575.22170 | 2.052 2.079 4.069 4.511 |
| VASP | supercell | pbesol | 300 eV | 104 | one point | -1 | −567.13734 | 2.068 3.853 4.592 4.601 |
| VASP | supercell | pbesol | 300 eV | 104 | one point | -1 | −567.14239 | 2.071 3.828 4.581 4.596 |
| VASP | supercell | pbesol | 300 eV | 104 | one point | -1 | −567.13172 | 2.061 3.893 4.599 4.609 |
| VASP | supercell | pbesol | 300 eV | 104 | one point | -1 | −567.13366 | 2.066 3.864 4.595 4.607 |
| VASP | supercell | pbesol | 300 eV | 104 | one point | -1 | −567.06454 | 2.100 3.448 4.528 4.570 |
| VASP | supercell | pbesol | 300 eV | 104 | one point |  | −571.33083 | 2.083 4.292 4.611 4.653; 2.042 2.087 4.550 4.628 |
| VASP | supercell | pbesol | 300 eV | 104 | one point |  | −571.33328 | 2.076 4.229 4.617 4.640; 2.038 2.079 4.519 4.630 |
| VASP | supercell | pbesol | 300 eV | 104 | one point |  | −571.33539 | 2.081 4.270 4.617 4.648; 2.039 2.085 4.545 4.631 |
| VASP | supercell | r2scan+rvv10 | 420 eV | 104 | one point |  | −2682.32439 | 2.688 2.692 5.736 5.788 |
| VASP | supercell | r2scan+rvv10 | 420 eV | 104 | one point | +1 | −2688.63228 | 2.697 2.722 5.659 5.722 |
| VASP | supercell | r2scan+rvv10 | 420 eV | 104 | one point | -1 | −2678.01018 | 2.708 4.738 5.660 5.706 |
| VASP | supercell | r2scan+rvv10 | 420 eV | 104 | one point |  | −2683.22670 | 2.718 5.065 5.702 5.730; 2.689 2.722 5.653 5.715 |
| VASP | supercell distorted for a carrier | pbesol | 300 eV | 104 | one point | +1 | −575.34234 | 2.066 2.139 3.817 4.512 |
| VASP | supercell distorted for a carrier | pbesol | 300 eV | 104 | one point | +1 | −575.35566 | 2.065 2.140 3.830 4.509 |
| VASP | supercell distorted for a carrier | pbesol | 300 eV | 104 | one point | +1 | −575.38059 | 2.063 2.133 3.959 4.457 |
| VASP | supercell distorted for a carrier | pbesol | 300 eV | 104 | one point | +1 | −575.24665 | 2.070 2.148 3.801 4.397 |
| VASP | supercell distorted for a carrier | pbesol | 300 eV | 104 | one point | +1 | −575.39452 | 2.063 2.131 3.977 4.462 |
| VASP | supercell distorted for a carrier | r2scan+rvv10 | 420 eV | 104 | one point | +1 | −2688.15821 | 2.707 2.768 4.820 5.569 |
| VASP | supercell distorted for a carrier | r2scan+rvv10 | 420 eV | 104 | one point | +1 | −2688.04391 | 2.711 2.779 4.759 5.412 |
| VASP | supercell | pbesol | 300 eV | 104 | one point | +1 | −575.78820 | 2.055 2.085 4.571 4.641 |
| VASP | supercell | pbesol | 300 eV | 104 | one point | +1 | −575.79157 | 2.055 2.086 4.567 4.644 |
| VASP | supercell | pbesol | 300 eV | 104 | one point |  | −572.25642 | 2.027 2.030 4.616 4.619 |
